# A pull to the peak of the stress for F1-1: LiScAlPbBr9

Its self-consistent runs, the preliminary ones and those for corrections included. Energies and band edges depend on the cutoff and k-points, and different programs and functionals share no zero. A gap that is reported also takes in k-points off these meshes
| Program | Functional | Cutoff (eV) | Cell | Å³/atom | k-points | Energy (eV) | Band edges on its mesh (eV) | Pressure (GPa) | Largest force (eV/Å) |
| --- | --- | --- | --- | --- | --- | --- | --- | --- | --- |
| Our DFT code | r2scan+rvv10 | 500 | Li2Pb2Sc2Al2Br18 | 30.860 | 10 | −79890.57810 | 1.8592 5.3053 | −0.002 | 0.0020 |
| Our DFT code | r2scan+rvv10 | 500 | Li2Pb2Sc2Al2Br18 | 30.860 | 26 | −79890.57826 | 1.8592 5.3037 | −0.002 | 0.0020 |
| Our DFT code | r2scan+rvv10 | 500 | Li2Pb2Sc2Al2Br18 | 30.994 | 13 | −79890.57230 | 1.8274 5.2691 | −0.063 | 0.0018 |
| Our DFT code | r2scan+rvv10 | 500 | Li2Pb2Sc2Al2Br18 | 31.305 | 13 | −79890.56731 | 1.7152 5.1680 | −0.191 | 0.0012 |
| Our DFT code | r2scan+rvv10 | 500 | Li2Pb2Sc2Al2Br18 | 31.305 | 13 | −79890.56833 | 1.7196 5.1720 | −0.178 | 0.0022 |
| Our DFT code | r2scan+rvv10 | 500 | Li2Pb2Sc2Al2Br18 | 30.993 | 13 | −79890.56824 | 1.8229 5.2717 | −0.032 | 0.0012 |
| Our DFT code | r2scan+rvv10 | 500 | Li2Pb2Sc2Al2Br18 | 30.993 | 13 | −79890.56989 | 1.8312 5.2736 | −0.054 | 0.0014 |
| Our DFT code | r2scan+rvv10 | 500 | Li2Pb2Sc2Al2Br18 | 30.993 | 13 | −79890.56758 | 1.8318 5.2641 | −0.069 | 0.0012 |
| Our DFT code | r2scan+rvv10 | 500 | Li2Pb2Sc2Al2Br18 | 31.028 | 13 | −79890.57257 | 1.8148 5.2596 | −0.076 | 0.0019 |
| Our DFT code | r2scan+rvv10 | 500 | Li2Pb2Sc2Al2Br18 | 31.517 | 13 | −79890.49678 | 1.6902 5.1318 | −0.250 | 0.0015 |
| Our DFT code | r2scan+rvv10 | 500 | Li2Pb2Sc2Al2Br18 | 31.556 | 13 | −79890.49706 | 1.6770 5.1200 | −0.264 | 0.0021 |
| Our DFT code | r2scan+rvv10 | 500 | Li2Pb2Sc2Al2Br18 | 32.224 | 13 | −79890.27156 | 1.5124 4.9311 | −0.468 | 0.0023 |
| Our DFT code | r2scan+rvv10 | 500 | Li2Pb2Sc2Al2Br18 | 32.307 | 13 | −79890.27318 | 1.4908 4.9068 | −0.497 | 0.0011 |
| Our DFT code | r2scan+rvv10 | 500 | Li2Pb2Sc2Al2Br18 | 33.025 | 13 | −79889.94400 | 1.3321 4.7063 | −0.610 | 0.0024 |
| Our DFT code | r2scan+rvv10 | 500 | Li2Pb2Sc2Al2Br18 | 33.104 | 13 | −79889.94467 | 1.3082 4.6871 | −0.634 | 0.0019 |
| Our DFT code | r2scan+rvv10 | 500 | Li2Pb2Sc2Al2Br18 | 33.874 | 13 | −79889.54261 | 1.1320 4.4561 | −0.765 | 0.0016 |
| Our DFT code | r2scan+rvv10 | 500 | Li2Pb2Sc2Al2Br18 | 33.862 | 13 | −79889.54285 | 1.1371 4.4568 | −0.766 | 0.0016 |
| Our DFT code | r2scan+rvv10 | 500 | Li2Pb2Sc2Al2Br18 | 34.592 | 13 | −79889.08323 | 0.9775 4.2741 | −0.799 | 0.0014 |
| Our DFT code | r2scan+rvv10 | 500 | Li2Pb2Sc2Al2Br18 | 34.539 | 13 | −79889.08803 | 0.9911 4.2927 | −0.751 | 0.0015 |
| Our DFT code | r2scan+rvv10 | 500 | Li2Pb2Sc2Al2Br18 | 34.561 | 13 | −79889.08878 | 0.9835 4.2878 | −0.735 | 0.0015 |
| Our DFT code | r2scan+rvv10 | 500 | Li2Pb2Sc2Al2Br18 | 33.486 | 13 | −79889.75273 | 1.2217 4.5710 | −0.699 | 0.0026 |
| Our DFT code | r2scan+rvv10 | 500 | Li2Pb2Sc2Al2Br18 | 34.217 | 13 | −79889.31480 | 1.0648 4.3495 | −0.819 | 0.0014 |
| Our DFT code | r2scan+rvv10 | 500 | Li2Pb2Sc2Al2Br18 | 34.232 | 13 | −79889.31640 | 1.0581 4.3459 | −0.827 | 0.0021 |
| Our DFT code | r2scan+rvv10 | 500 | Li2Pb2Sc2Al2Br18 | 34.048 | 13 | −79889.43145 | 1.0970 4.4004 | −0.798 | 0.0015 |
| Our DFT code | r2scan+rvv10 | 500 | Li2Pb2Sc2Al2Br18 | 34.399 | 13 | −79889.19807 | 1.0251 4.3059 | −0.818 | 0.0015 |
| Our DFT code | r2scan+rvv10 | 500 | Li2Pb2Sc2Al2Br18 | 34.394 | 13 | −79889.19901 | 1.0261 4.3038 | −0.830 | 0.0013 |
